# A search for the easiest hydrolysis for S81: NaB4SbF16

Its self-consistent runs, the preliminary ones and those for corrections included. Energies and band edges depend on the cutoff and k-points, and different programs and functionals share no zero
| Program | Functional | Cutoff (eV) | Cell | Å³/atom | k-points | Energy (eV) | Pressure (GPa) | Largest force (eV/Å) |
| --- | --- | --- | --- | --- | --- | --- | --- | --- |
| VASP | r2scan+rvv10 (spin) | 500 | B8F24 | 14.537 | 7 | −221.83633 |  | 0.0728 |
| VASP | r2scan+rvv10 | 600 | B8F24 | 12.457 | 6 | −222.03470 | −0.070 | 0.0394 |
| VASP | r2scan+rvv10 | 600 | B8F24 | 12.511 | 6 | −222.03793 | −0.019 | 0.0067 |
| VASP | r2scan+rvv10 | 600 | B8F24 | 12.511 | 24 | −222.03755 | −0.079 | 0.0065 |
| VASP | r2scan+rvv10 (spin) | 500 | Sb2F6 | 16.070 | 14 | −87.51770 |  | 0.1624 |
| VASP | r2scan+rvv10 | 600 | Sb2F6 | 15.511 | 12 | −87.50099 | 0.106 | 0.0139 |
| VASP | r2scan+rvv10 | 600 | Sb2F6 | 15.511 | 40 | −87.50166 | 0.017 | 0.0180 |
| VASP | r2scan+rvv10 (spin) | 500 | Na2B2F8 | 11.601 | 12 | −81.97825 |  | 0.0937 |
| VASP | r2scan+rvv10 | 600 | Na2B2F8 | 11.127 | 12 | −81.98773 | 0.112 | 0.0082 |
| VASP | r2scan+rvv10 | 600 | Na2B2F8 | 11.127 | 36 | −81.98733 | 0.221 | 0.0091 |
| VASP | r2scan+rvv10 | 600 | O1H2 | 650.000 | 1 | −15.06425 | −0.002 | 0.0013 |
| VASP | r2scan+rvv10 | 600 | O1H2 | 650.000 | 1 | −15.06426 | −0.002 | 0.0012 |
| VASP | r2scan+rvv10 | 600 | F1H1 | 975.000 | 1 | −9.02222 | 0.001 | 0.0004 |
| VASP | r2scan+rvv10 (spin) | 500 | B6H18O18 | 8.833 | 6 | −277.35683 |  | 0.1524 |
| VASP | r2scan+rvv10 | 600 | B6H18O18 | 8.691 | 4 | −277.49217 | −0.009 | 0.0217 |
| VASP | r2scan+rvv10 | 600 | B6H18O18 | 8.691 | 16 | −277.49229 | −0.142 | 0.0203 |
| VASP | r2scan+rvv10 (spin) | 500 | B8F24 | 14.555 | 10 | −221.77571 |  | 0.0867 |
| VASP | r2scan+rvv10 | 600 | B8F24 | 12.459 | 7 | −222.02312 | 0.065 | 0.0404 |
| VASP | r2scan+rvv10 | 600 | B8F24 | 12.551 | 7 | −222.02637 | −0.015 | 0.0100 |
| VASP | r2scan+rvv10 | 600 | B8F24 | 12.551 | 29 | −222.02600 | −0.072 | 0.0094 |
| VASP | r2scan+rvv10 (spin) | 500 | B4H12O12 | 8.907 | 14 | −184.90553 |  | 0.2215 |
| VASP | r2scan+rvv10 | 600 | B4H12O12 | 8.674 | 10 | −184.99639 | 0.009 | 0.0115 |
| VASP | r2scan+rvv10 | 600 | B4H12O12 | 8.674 | 51 | −184.99652 | −0.127 | 0.0112 |
